# A shear to the peak of the stress for S2: Ga2Sb5F21

Its self-consistent runs. A gap that is reported also takes in k-points off these meshes
| Program | Functional | Cutoff (eV) | Cell | Å³/atom | k-points | Energy (eV) | Band edges on its mesh (eV) | Pressure (GPa) | Largest force (eV/Å) |
| --- | --- | --- | --- | --- | --- | --- | --- | --- | --- |
| Our DFT code | r2scan+rvv10 | 500 | Ga2Sb5F21 | 14.292 | 22 | −57072.74584 | 3.3031 8.3895 | −0.175 | 0.0019 |
| Our DFT code | r2scan+rvv10 | 500 | Ga2Sb5F21 | 14.435 | 22 | −57072.73609 | 3.1565 8.2602 | −0.446 | 0.0018 |
| Our DFT code | r2scan+rvv10 | 500 | Ga2Sb5F21 | 14.435 | 22 | −57072.73506 | 3.1649 8.2638 | −0.424 | 0.0011 |
| Our DFT code | r2scan+rvv10 | 500 | Ga2Sb5F21 | 14.435 | 22 | −57072.73615 | 3.1655 8.2451 | −0.485 | 0.0006 |
| Our DFT code | r2scan+rvv10 | 500 | Ga2Sb5F21 | 14.292 | 22 | −57072.74334 | 3.2894 8.3913 | −0.185 | 0.0022 |
| Our DFT code | r2scan+rvv10 | 500 | Ga2Sb5F21 | 14.292 | 22 | −57072.74390 | 3.3028 8.3832 | −0.196 | 0.0016 |
| Our DFT code | r2scan+rvv10 | 500 | Ga2Sb5F21 | 14.168 | 22 | −57072.74958 | 3.4223 8.4938 | 0.019 | 0.0019 |
| Our DFT code | r2scan+rvv10 | 500 | Ga2Sb5F21 | 14.179 | 22 | −57072.74967 | 3.4100 8.4835 | −0.002 | 0.0016 |
| Our DFT code | r2scan+rvv10 | 500 | Ga2Sb5F21 | 13.831 | 22 | −57072.70294 | 3.8260 8.8070 | 0.764 | 0.0023 |
| Our DFT code | r2scan+rvv10 | 500 | Ga2Sb5F21 | 14.175 | 22 | −57072.73631 | 3.4491 8.4715 | 0.038 | 0.0018 |
| Our DFT code | r2scan+rvv10 | 500 | Ga2Sb5F21 | 14.197 | 22 | −57072.73701 | 3.4273 8.4520 | −0.014 | 0.0019 |
| Our DFT code | r2scan+rvv10 | 500 | Ga2Sb5F21 | 14.190 | 22 | −57072.73700 | 3.4343 8.4577 | 0.001 | 0.0015 |
| Our DFT code | r2scan+rvv10 | 500 | Ga2Sb5F21 | 14.201 | 22 | −57072.69343 | 3.4714 8.4270 | 0.044 | 0.0011 |
| Our DFT code | r2scan+rvv10 | 500 | Ga2Sb5F21 | 14.212 | 22 | −57072.69423 | 3.4480 8.4157 | 0.022 | 0.0020 |
| Our DFT code | r2scan+rvv10 | 500 | Ga2Sb5F21 | 14.223 | 22 | −57072.69437 | 3.4356 8.4065 | 0.003 | 0.0017 |
| Our DFT code | r2scan+rvv10 | 500 | Ga2Sb5F21 | 14.225 | 22 | −57072.69436 | 3.4337 8.4043 | −0.004 | 0.0021 |
| Our DFT code | r2scan+rvv10 | 500 | Ga2Sb5F21 | 14.223 | 22 | −57072.69436 | 3.4349 8.4058 | 0.000 | 0.0008 |
| Our DFT code | r2scan+rvv10 | 500 | Ga2Sb5F21 | 14.254 | 22 | −57072.62242 | 3.4251 8.3570 | 0.035 | 0.0015 |
| Our DFT code | r2scan+rvv10 | 500 | Ga2Sb5F21 | 14.257 | 22 | −57072.62445 | 3.4050 8.3527 | 0.024 | 0.0018 |
| Our DFT code | r2scan+rvv10 | 500 | Ga2Sb5F21 | 14.266 | 22 | −57072.62558 | 3.3675 8.3397 | 0.008 | 0.0019 |
| Our DFT code | r2scan+rvv10 | 500 | Ga2Sb5F21 | 14.270 | 22 | −57072.62554 | 3.3595 8.3348 | −0.001 | 0.0015 |
| Our DFT code | r2scan+rvv10 | 500 | Ga2Sb5F21 | 14.316 | 22 | −57072.54052 | 3.2606 8.2563 | −0.034 | 0.0014 |
| Our DFT code | r2scan+rvv10 | 500 | Ga2Sb5F21 | 14.299 | 22 | −57072.54974 | 3.1623 8.2296 | −0.072 | 0.0011 |
| Our DFT code | r2scan+rvv10 | 500 | Ga2Sb5F21 | 14.203 | 22 | −57072.54555 | 3.2783 8.2864 | 0.029 | 0.0010 |
| Our DFT code | r2scan+rvv10 | 500 | Ga2Sb5F21 | 14.252 | 22 | −57072.55555 | 3.2198 8.2491 | −0.036 | 0.0008 |
| Our DFT code | r2scan+rvv10 | 500 | Ga2Sb5F21 | 14.235 | 22 | −57072.55561 | 3.2390 8.2614 | −0.014 | 0.0020 |
| Our DFT code | r2scan+rvv10 | 500 | Ga2Sb5F21 | 14.229 | 22 | −57072.55555 | 3.2450 8.2674 | 0.000 | 0.0016 |
| Our DFT code | r2scan+rvv10 | 500 | Ga2Sb5F21 | 14.247 | 22 | −57072.66245 | 3.4021 8.3719 | 0.004 | 0.0006 |
| Our DFT code | r2scan+rvv10 | 500 | Ga2Sb5F21 | 14.250 | 22 | −57072.66249 | 3.4008 8.3688 | −0.001 | 0.0017 |
| Our DFT code | r2scan+rvv10 | 500 | Ga2Sb5F21 | 14.251 | 22 | −57072.66252 | 3.4005 8.3679 | −0.004 | 0.0020 |
| Our DFT code | r2scan+rvv10 | 500 | Ga2Sb5F21 | 14.293 | 22 | −57072.58469 | 3.3106 8.2962 | −0.012 | 0.0013 |
| Our DFT code | r2scan+rvv10 | 500 | Ga2Sb5F21 | 14.287 | 22 | −57072.58550 | 3.2719 8.2898 | −0.016 | 0.0011 |
| Our DFT code | r2scan+rvv10 | 500 | Ga2Sb5F21 | 14.275 | 22 | −57072.58570 | 3.2405 8.2894 | −0.006 | 0.0012 |
| Our DFT code | r2scan+rvv10 | 500 | Ga2Sb5F21 | 14.259 | 22 | −57072.58562 | 3.2049 8.2842 | −0.002 | 0.0011 |
| Our DFT code | r2scan+rvv10 | 500 | Ga2Sb5F21 | 14.228 | 22 | −57072.58381 | 3.2224 8.2891 | 0.018 | 0.0010 |
| Our DFT code | r2scan+rvv10 | 500 | Ga2Sb5F21 | 14.254 | 22 | −57072.58542 | 3.1976 8.2827 | 0.000 | 0.0017 |
| Our DFT code | r2scan+rvv10 | 500 | Ga2Sb5F21 | 14.251 | 22 | −57072.58530 | 3.1952 8.2821 | 0.000 | 0.0011 |
| Our DFT code | r2scan+rvv10 | 500 | Ga2Sb5F21 | 14.260 | 22 | −57072.64454 | 3.3833 8.3520 | −0.003 | 0.0018 |
| Our DFT code | r2scan+rvv10 | 500 | Ga2Sb5F21 | 14.259 | 22 | −57072.64456 | 3.3850 8.3534 | 0.003 | 0.0016 |
| Our DFT code | r2scan+rvv10 | 500 | Ga2Sb5F21 | 14.280 | 22 | −57072.60548 | 3.3340 8.3169 | −0.002 | 0.0008 |
| Our DFT code | r2scan+rvv10 | 500 | Ga2Sb5F21 | 14.278 | 22 | −57072.60544 | 3.3229 8.3150 | −0.003 | 0.0017 |
| Our DFT code | r2scan+rvv10 | 500 | Ga2Sb5F21 | 14.277 | 22 | −57072.60541 | 3.3199 8.3155 | −0.000 | 0.0008 |
